# More states and competing phases in DFT: Li5H2NO2

DFT here is VASP in r²SCAN+rVV10.

LiH, as DFT relaxed it:
Fm-3m; a 4.001, b 4.001, c 4.001, α 90.0, β 90.0, γ 90.0
Li 4a 0.000 0.000 0.000
H 4b 0.500 0.000 0.000
Li has 18 neighbours at 2.00–2.83 Å; H has 6 neighbours at 2.00 Å.

The relaxation of LiH on the coarser k-mesh, printed by the script:
step  energy/eV  volume/Å³  force/(eV/Å)  pressure/GPa  cycles
   1   -8.43596     16.208             0        -0.738       8
   2   -8.43611     15.886             0         0.037      10
   3   -8.43627     16.016             0        -0.272      10

VASP's OSZICAR for LiH, on the final 10×10×10 k-mesh:
       N       E                     dE             d eps       ncg     rms          rms(c)
DAV:   1    -0.843574512614E+01   -0.84357E+01   -0.28042E-01  1504   0.206E+00    0.104E+00
DAV:   2    -0.843601447205E+01   -0.26935E-03   -0.32762E-03  2080   0.310E-01    0.581E-01
DAV:   3    -0.843628479408E+01   -0.27032E-03   -0.20907E-03  1680   0.130E-01    0.523E-02
DAV:   4    -0.843621619470E+01    0.68599E-04   -0.21928E-05  2096   0.199E-02    0.151E-02
DAV:   5    -0.843624730470E+01   -0.31110E-04   -0.72141E-06  1568   0.163E-02    0.222E-03
DAV:   6    -0.843624344722E+01    0.38575E-05   -0.47189E-08  1856   0.150E-03    0.534E-04
DAV:   7    -0.843624501728E+01   -0.15701E-05   -0.12777E-08   800   0.930E-04    0.103E-04
DAV:   8    -0.843624502354E+01   -0.62560E-08   -0.34744E-10   752   0.139E-04
   1 F= -.84362450E+01 E0= -.84362450E+01  d E =-.196703E-14

Li15H9N8, as DFT relaxed it:
Pc; a 7.033, b 10.049, c 7.039, α 90.0, β 90.9, γ 90.0
Li 2a 0.628 0.390 0.234
Li 2a 0.167 0.864 0.744
Li 2a 0.631 0.882 0.262
Li 2a 0.134 0.385 0.773
Li 2a 0.623 0.106 0.222
Li 2a 0.144 0.617 0.729
Li 2a 0.884 0.242 0.258
Li 2a 0.879 0.120 0.987
Li 2a 0.330 0.402 0.497
Li 2a 0.875 0.891 0.009
Li 2a 0.384 0.634 0.511
Li 2a 0.885 0.375 0.990
Li 2a 0.378 0.109 0.504
Li 2a 0.923 0.602 0.000
Li 2a 0.386 0.872 0.496
H 2a 0.780 0.550 0.242
H 2a 0.269 0.052 0.752
H 2a 0.478 0.568 0.253
H 2a 0.000 0.029 0.752
H 2a 0.121 0.198 0.894
H 2a 0.647 0.314 0.578
H 2a 0.125 0.790 0.098
H 2a 0.636 0.696 0.399
H 2a 0.521 0.258 0.407
N 2a 0.392 0.002 0.249
N 2a 0.897 0.512 0.744
N 2a 0.867 0.013 0.247
N 2a 0.374 0.504 0.748
N 2a 0.641 0.244 0.018
N 2a 0.126 0.259 0.469
N 2a 0.648 0.759 0.977
N 2a 0.127 0.743 0.513
Li has 3 to 6 N at 1.94–2.49 Å; H has 1 N at 1.02–1.03 Å.

The relaxation of Li15H9N8 on the coarser k-mesh, printed by the script:
step   energy/eV  volume/Å³  force/(eV/Å)  pressure/GPa  cycles
   1  -365.05867    501.019        0.0913         0.266       9
   2  -365.03178    491.066        0.0946         1.183       9
   3  -365.07914    500.405        0.0834        -0.128      11
   4  -365.08235    499.533        0.1547        -0.144      11
   5  -365.08617    498.802         0.125         -0.12      11
   6    -365.089    498.744        0.1738        -0.158      11
   7  -365.09021    499.405        0.1215        -0.123      10
   8  -365.08747    498.195        0.4634        -0.258      11
   9  -365.09383    497.813        0.1204        -0.181       9
  10  -365.08825    497.355         0.512        -0.162      11
  11  -365.09717    498.109        0.1033        -0.153      10
  12  -365.09689     497.93        0.2004        -0.101      11
  13  -365.09702    497.406        0.2571        -0.197      11
  14  -365.09879    497.989        0.0619        -0.145       9
  15  -365.10068    497.801        0.0497        -0.116      11
  16  -365.10134    497.822        0.1179        -0.174       9
  17  -365.10204    497.449        0.0752        -0.131      10
  18  -365.10071    497.146        0.0655        -0.134       8
  19  -365.10211    497.003        0.0417        -0.103      11
  20  -365.09902    497.445        0.0799        -0.097      10
  21  -365.10257    497.225        0.0999        -0.109      10
  22  -365.10341     497.47        0.0129        -0.111      11

VASP's OSZICAR for Li15H9N8, on the final 4×4×3 k-mesh:
       N       E                     dE             d eps       ncg     rms          rms(c)
DAV:   1    -0.365167680858E+03   -0.36517E+03   -0.54407E+00  7725   0.112E+01    0.627E+00
DAV:   2    -0.365138871723E+03    0.28809E-01   -0.19911E-01  9765   0.184E+00    0.330E+00
DAV:   3    -0.365136616196E+03    0.22555E-02   -0.39571E-02  9225   0.639E-01    0.606E-01
DAV:   4    -0.365135796252E+03    0.81994E-03   -0.91471E-03  9645   0.459E-01    0.134E-01
DAV:   5    -0.365135583086E+03    0.21317E-03   -0.10767E-03  9690   0.161E-01    0.626E-02
DAV:   6    -0.365135531049E+03    0.52037E-04   -0.10264E-04  8640   0.486E-02    0.200E-02
DAV:   7    -0.365135486766E+03    0.44282E-04   -0.96014E-06  5310   0.203E-02    0.491E-03
DAV:   8    -0.365135478641E+03    0.81248E-05   -0.46198E-06  4785   0.108E-02
   1 F= -.36513548E+03 E0= -.36513548E+03  d E =-.440446E-11

Li7H5N4, as DFT relaxed it:
Pna21; a 6.994, b 10.224, c 7.068, α 90.0, β 90.0, γ 90.0
Li 4a 0.505 0.393 0.599
Li 4a 0.515 0.874 0.646
Li 4a 0.507 0.618 0.665
Li 4a 0.249 0.637 0.874
Li 4a 0.260 0.865 0.873
Li 4a 0.305 0.408 0.886
Li 4a 0.232 0.096 0.881
H 4a 0.506 0.204 0.785
H 4a 0.495 0.204 0.500
H 4a 0.136 0.545 0.113
H 4a 0.346 0.945 0.137
H 4a 0.374 0.763 0.471
N 4a 0.497 0.736 0.401
N 4a 0.504 0.743 0.876
N 4a 0.268 0.509 0.639
N 4a 0.243 0.991 0.636
Li has 3 or 4 N at 1.96–2.40 Å; H has 1 N at 1.02–1.03 Å.

The relaxation of Li7H5N4 on the coarser k-mesh, printed by the script:
step   energy/eV  volume/Å³  force/(eV/Å)  pressure/GPa  cycles
   1  -363.38179    518.265        0.0997         0.148       8
   2  -363.39048    507.966        0.1021         0.761       8
   3  -363.43984    502.571        0.5203         0.496      11
   4  -363.46613    509.266        0.2114        -0.745      11
   5  -363.49297    508.678        0.3414        -0.502      10
   6  -363.49924    505.209        0.1018          0.02      11
   7  -363.50689    505.594        0.1516        -0.181      10
   8  -363.51568    506.721        0.1427        -0.318      11
   9  -363.51607    506.923        0.0743        -0.287      11
  10  -363.51876    504.785        0.0973         -0.25      10
  11   -363.5194    505.523         0.056        -0.052      11
  12  -363.52047    505.079        0.0425        -0.195      12
  13  -363.52084    505.436        0.0262        -0.163      11

VASP's OSZICAR for Li7H5N4, on the final 4×4×3 k-mesh:
       N       E                     dE             d eps       ncg     rms          rms(c)
DAV:   1    -0.363560391124E+03   -0.36356E+03   -0.52961E+00  6870   0.111E+01    0.581E+00
DAV:   2    -0.363545681512E+03    0.14710E-01   -0.19268E-01  8445   0.169E+00    0.308E+00
DAV:   3    -0.363545436054E+03    0.24546E-03   -0.30928E-02  8355   0.583E-01    0.582E-01
DAV:   4    -0.363545045977E+03    0.39008E-03   -0.60742E-03  8805   0.382E-01    0.915E-02
DAV:   5    -0.363544936992E+03    0.10898E-03   -0.59788E-04  8535   0.116E-01    0.472E-02
DAV:   6    -0.363544930872E+03    0.61200E-05   -0.52478E-05  6975   0.334E-02
   1 F= -.36354493E+03 E0= -.36354493E+03  d E =-.665779E-21

Li3H3N2, as DFT relaxed it:
Pm; a 3.675, b 3.394, c 5.131, α 90.0, β 90.3, γ 90.0
Li 1a 0.457 0.000 0.764
Li 1b 0.964 0.500 0.685
Li 1a 0.615 0.000 0.326
H 2c 0.036 0.232 0.083
H 1b 0.308 0.500 0.374
N 1a 0.936 0.000 0.978
N 1b 0.485 0.500 0.531
Li has 3 or 4 N at 1.93–2.27 Å; H has 1 N at 1.02–1.03 Å.

The relaxation of Li3H3N2 on the coarser k-mesh, printed by the script:
step  energy/eV  volume/Å³  force/(eV/Å)  pressure/GPa  cycles
   1  -44.93701     64.175         0.091         -0.04       8
   2  -44.93448       62.9        0.0914         0.775       9
   3  -44.93919     63.827        0.2122        -0.214      10
   4  -44.94031     64.032        0.0547        -0.211      11
   5  -44.94065      63.98          0.04        -0.094      11
   6  -44.94085     63.985        0.0279        -0.206      10
   7  -44.94084     64.003        0.0035         -0.19      12

VASP's OSZICAR for Li3H3N2, on the final 7×6×5 k-mesh:
       N       E                     dE             d eps       ncg     rms          rms(c)
DAV:   1    -0.449422540540E+02   -0.44942E+02   -0.74757E-01  3312   0.896E+00    0.184E+00
DAV:   2    -0.449405631869E+02    0.16909E-02   -0.26119E-02  4616   0.136E+00    0.103E+00
DAV:   3    -0.449409090456E+02   -0.34586E-03   -0.20066E-03  3960   0.421E-01    0.286E-01
DAV:   4    -0.449412409072E+02   -0.33186E-03   -0.25292E-04  4512   0.196E-01    0.278E-02
DAV:   5    -0.449412520532E+02   -0.11146E-04   -0.16678E-05  4464   0.459E-02    0.103E-02
DAV:   6    -0.449412494235E+02    0.26298E-05   -0.46438E-06  3976   0.223E-02    0.231E-03
DAV:   7    -0.449412483911E+02    0.10324E-05   -0.47525E-07  2952   0.673E-03
   1 F= -.44941248E+02 E0= -.44941248E+02  d E =-.578050E-36
